# A pull to the peak of the stress for F1-1: Ca3Sc2Cr2S3F18

Its self-consistent runs, the preliminary ones and those for corrections included. Energies and band edges depend on the program, functional, cutoff and k-points. A gap that is reported also takes in k-points off these meshes
| Program | Functional | Cutoff (eV) | Cell | Å³/atom | k-points | Energy (eV) | Band edges on its mesh (eV) | Pressure (GPa) | Largest force (eV/Å) |
| --- | --- | --- | --- | --- | --- | --- | --- | --- | --- |
| Our DFT code | r2scan+rvv10 (spin) | 500 | Ca6Sc4Cr4S6F36 | 14.462 | 8 | −67669.73590 | 4.5106 7.0208 | 0.098 | 0.1012 |
| Our DFT code | r2scan+rvv10 (spin) | 500 | Ca6Sc4Cr4S6F36 | 14.490 | 8 | −67669.74039 | 4.4796 7.0287 | −0.000 | 0.0085 |
| Our DFT code | r2scan+rvv10 (spin) | 500 | Ca6Sc4Cr4S6F36 | 14.490 | 28 | −67669.74055 | 4.4779 7.0288 | −0.000 | 0.0085 |
| Our DFT code | r2scan+rvv10 (spin) | 500 | Ca6Sc4Cr4S6F36 | 14.553 | 13 | −67669.72047 | 4.4194 6.9633 | −0.327 | 0.0023 |
| Our DFT code | r2scan+rvv10 (spin) | 500 | Ca6Sc4Cr4S6F36 | 14.699 | 13 | −67669.69468 | 4.2853 6.8603 | −0.847 | 0.0014 |
| Our DFT code | r2scan+rvv10 (spin) | 500 | Ca6Sc4Cr4S6F36 | 14.699 | 13 | −67669.69564 | 4.3017 6.8390 | −0.898 | 0.0022 |
| Our DFT code | r2scan+rvv10 (spin) | 500 | Ca6Sc4Cr4S6F36 | 14.552 | 13 | −67669.70961 | 4.4308 6.9594 | −0.322 | 0.0009 |
| Our DFT code | r2scan+rvv10 (spin) | 500 | Ca6Sc4Cr4S6F36 | 14.552 | 13 | −67669.70748 | 4.4066 6.9616 | −0.336 | 0.0016 |
| Our DFT code | r2scan+rvv10 (spin) | 500 | Ca6Sc4Cr4S6F36 | 14.552 | 13 | −67669.70784 | 4.4114 6.9672 | −0.336 | 0.0015 |
| Our DFT code | r2scan+rvv10 (spin) | 500 | Ca6Sc4Cr4S6F36 | 14.530 | 13 | −67669.72138 | 4.4428 6.9778 | −0.248 | 0.0021 |
| Our DFT code | r2scan+rvv10 (spin) | 500 | Ca6Sc4Cr4S6F36 | 14.641 | 13 | −67669.44855 | 4.3344 6.8370 | −0.960 | 0.0020 |
| Our DFT code | r2scan+rvv10 (spin) | 500 | Ca6Sc4Cr4S6F36 | 14.641 | 13 | −67669.44868 | 4.3337 6.8363 | −0.960 | 0.0019 |
| Our DFT code | r2scan+rvv10 (spin) | 500 | Ca6Sc4Cr4S6F36 | 14.763 | 13 | −67668.63786 | 4.2049 6.6408 | −1.716 | 0.0021 |
| Our DFT code | r2scan+rvv10 (spin) | 500 | Ca6Sc4Cr4S6F36 | 14.789 | 13 | −67668.63895 | 4.1787 6.6204 | −1.790 | 0.0011 |
| Our DFT code | r2scan+rvv10 (spin) | 500 | Ca6Sc4Cr4S6F36 | 14.911 | 13 | −67667.46553 | 4.1042 6.3899 | −2.099 | 0.0100 |
| Our DFT code | r2scan+rvv10 (spin) | 500 | Ca6Sc4Cr4S6F36 | 14.896 | 13 | −67667.50566 | 4.1715 6.3744 | −1.947 | 0.0071 |
| Our DFT code | r2scan+rvv10 (spin) | 500 | Ca6Sc4Cr4S6F36 | 14.883 | 13 | −67667.56733 | 4.2189 6.3614 | −2.194 | 0.0099 |
| Our DFT code | r2scan+rvv10 (spin) | 500 | Ca6Sc4Cr4S6F36 | 14.805 | 13 | −67667.57421 | 4.2839 6.4075 | −1.950 | 0.0115 |
| Our DFT code | r2scan+rvv10 (spin) | 500 | Ca6Sc4Cr4S6F36 | 14.784 | 13 | −67667.57485 | 4.2961 6.4265 | −1.900 | 0.0040 |
| Our DFT code | r2scan+rvv10 (spin) | 500 | Ca6Sc4Cr4S6F36 | 14.741 | 13 | −67666.35454 | 4.6293 6.0511 | −0.772 | 0.0061 |
| Our DFT code | r2scan+rvv10 (spin) | 500 | Ca6Sc4Cr4S6F36 | 15.026 | 13 | −67666.49625 | 4.4697 5.9038 | −1.482 | 0.0077 |
| Our DFT code | r2scan+rvv10 (spin) | 500 | Ca6Sc4Cr4S6F36 | 15.051 | 13 | −67666.50691 | 4.4491 5.9297 | −1.463 | 0.0084 |
| Our DFT code | r2scan+rvv10 (spin) | 500 | Ca6Sc4Cr4S6F36 | 15.113 | 13 | −67666.56766 | 4.1725 6.0327 | −1.059 | 0.0098 |
| Our DFT code | r2scan+rvv10 (spin) | 500 | Ca6Sc4Cr4S6F36 | 15.251 | 13 | −67666.68029 | 3.9393 5.9625 | −1.150 | 0.0111 |
| Our DFT code | r2scan+rvv10 (spin) | 500 | Ca6Sc4Cr4S6F36 | 15.475 | 13 | −67666.73310 | 3.7381 5.8438 | −1.636 | 0.0087 |
| Our DFT code | r2scan+rvv10 (spin) | 500 | Ca6Sc4Cr4S6F36 | 15.414 | 13 | −67666.79695 | 3.8092 5.8708 | −1.604 | 0.0129 |
| Our DFT code | r2scan+rvv10 (spin) | 500 | Ca6Sc4Cr4S6F36 | 15.311 | 13 | −67666.84996 | 3.8711 5.9581 | −1.016 | 0.0121 |
| Our DFT code | r2scan+rvv10 (spin) | 500 | Ca6Sc4Cr4S6F36 | 15.273 | 13 | −67666.86963 | 3.8706 6.0030 | −0.838 | 0.0115 |
| Our DFT code | r2scan+rvv10 (spin) | 500 | Ca6Sc4Cr4S6F36 | 15.331 | 13 | −67666.92180 | 3.7978 5.9678 | −1.062 | 0.0097 |
| Our DFT code | r2scan+rvv10 (spin) | 500 | Ca6Sc4Cr4S6F36 | 15.337 | 13 | −67666.93550 | 3.7737 5.9633 | −1.135 | 0.0100 |
| Our DFT code | r2scan+rvv10 (spin) | 500 | Ca6Sc4Cr4S6F36 | 14.792 | 13 | −67668.07133 | 4.1858 6.4787 | −1.721 | 0.0093 |
| Our DFT code | r2scan+rvv10 (spin) | 500 | Ca6Sc4Cr4S6F36 | 14.881 | 13 | −67668.08177 | 4.1238 6.4080 | −2.024 | 0.0103 |
| Our DFT code | r2scan+rvv10 (spin) | 500 | Ca6Sc4Cr4S6F36 | 14.768 | 13 | −67666.99559 | 4.3294 6.3141 | −1.639 | 0.0075 |
| Our DFT code | r2scan+rvv10 (spin) | 500 | Ca6Sc4Cr4S6F36 | 14.943 | 13 | −67667.01671 | 4.1793 6.1948 | −2.164 | 0.0059 |
| Our DFT code | r2scan+rvv10 (spin) | 500 | Ca6Sc4Cr4S6F36 | 14.929 | 13 | −67667.01723 | 4.1900 6.2094 | −2.119 | 0.0126 |
| Our DFT code | r2scan+rvv10 (spin) | 500 | Ca6Sc4Cr4S6F36 | 14.836 | 13 | −67668.36855 | 4.1394 6.5220 | −1.956 | 0.0109 |
| Our DFT code | r2scan+rvv10 (spin) | 500 | Ca6Sc4Cr4S6F36 | 14.836 | 13 | −67668.36906 | 4.1413 6.5249 | −1.951 | 0.0094 |
| Our DFT code | r2scan+rvv10 (spin) | 500 | Ca6Sc4Cr4S6F36 | 14.834 | 13 | −67667.78207 | 4.2033 6.3410 | −1.750 | 0.0060 |
| Our DFT code | r2scan+rvv10 (spin) | 500 | Ca6Sc4Cr4S6F36 | 14.939 | 13 | −67667.79571 | 4.1376 6.2379 | −2.065 | 0.0096 |
| Our DFT code | r2scan+rvv10 (spin) | 500 | Ca6Sc4Cr4S6F36 | 14.947 | 13 | −67667.79779 | 4.1390 6.2162 | −2.085 | 0.0102 |
| Our DFT code | r2scan+rvv10 (spin) | 500 | Ca6Sc4Cr4S6F36 | 14.944 | 13 | −67667.79979 | 4.1523 6.1893 | −2.059 | 0.0122 |
| Our DFT code | r2scan+rvv10 (spin) | 500 | Ca6Sc4Cr4S6F36 | 14.940 | 13 | −67667.80032 | 4.1588 6.1891 | −2.048 | 0.0110 |
| Our DFT code | r2scan+rvv10 (spin) | 500 | Ca6Sc4Cr4S6F36 | 14.939 | 13 | −67667.80009 | 4.1590 6.1896 | −2.041 | 0.0061 |
